# A search for hops corrected by DFT for F1-1: Si4SnPbO12

Its self-consistent runs
| Program | Functional | Cutoff (eV) | Cell | Å³/atom | k-points | Energy (eV) | Pressure (GPa) | Largest force (eV/Å) |
| --- | --- | --- | --- | --- | --- | --- | --- | --- |
| VASP | r2scan+rvv10 (charge +2) | 600 | Pb4Sn4Si16O47 | 9.480 | 1 | −918.27175 | −4.880 | 2.6978 |
| VASP | r2scan+rvv10 (charge +2) | 600 | Pb4Sn4Si16O47 | 9.480 | 1 | −919.02202 | −4.959 | 1.7172 |
| VASP | r2scan+rvv10 (charge +2) | 600 | Pb4Sn4Si16O47 | 9.480 | 1 | −919.49509 | −5.373 | 1.3119 |
| VASP | r2scan+rvv10 (charge +2) | 600 | Pb4Sn4Si16O47 | 9.480 | 1 | −919.50621 | −5.611 | 0.9379 |
| VASP | r2scan+rvv10 (charge +2) | 600 | Pb4Sn4Si16O47 | 9.480 | 1 | −919.54458 | −5.493 | 0.1837 |
| VASP | r2scan+rvv10 (charge +2) | 600 | Pb4Sn4Si16O47 | 9.480 | 1 | −919.05427 | −4.428 | 0.8743 |
| VASP | r2scan+rvv10 (charge +2) | 600 | Pb4Sn4Si16O47 | 9.480 | 1 | −919.04472 | −5.160 | 1.1264 |
| VASP | r2scan+rvv10 (charge +2) | 600 | Pb4Sn4Si16O47 | 9.480 | 1 | −919.17251 | −5.085 | 0.1321 |
| VASP | r2scan+rvv10 (charge +2) | 600 | Pb4Sn4Si16O47 | 9.480 | 1 | −917.56200 | −4.506 | 1.8268 |
| VASP | r2scan+rvv10 (charge +2) | 600 | Pb4Sn4Si16O47 | 9.480 | 1 | −918.08870 | −4.613 | 0.6974 |
| VASP | r2scan+rvv10 (charge +2) | 600 | Pb4Sn4Si16O47 | 9.480 | 1 | −918.15624 | −4.846 | 0.5392 |
| VASP | r2scan+rvv10 (charge +2) | 600 | Pb4Sn4Si16O47 | 9.480 | 1 | −918.16304 | −4.954 | 0.3298 |
| VASP | r2scan+rvv10 (charge +2) | 600 | Pb4Sn4Si16O47 | 9.480 | 1 | −918.17365 | −5.035 | 0.3210 |
